# The study of a defect in HSE06 for S1: PoPtO3

Its other runs
| Program | Run | Functional | Cutoff or basis | Atoms | k-mesh | Charge | Energy (eV) | Levels round the gap (eV) |
| --- | --- | --- | --- | --- | --- | --- | --- | --- |
| VASP | supercell | pbesol | 300 eV | 80 | one point |  | −480.02140 | 6.235 6.250 7.863 7.993 |
| VASP | supercell | pbesol | 300 eV | 80 | one point | -1 | −474.77029 | 6.216 6.327 7.846 7.950 |
| VASP | supercell | pbesol | 300 eV | 80 | one point | +1 | −487.37178 | 6.075 6.176 6.281 7.830 |
| VASP | supercell | pbesol | 300 eV | 80 | one point | +1 | −487.37176 | 6.074 6.173 6.284 7.828 |
| VASP | supercell | pbesol | 300 eV | 80 | one point | +1 | −487.36861 | 6.075 6.173 6.284 7.828 |
| VASP | supercell | pbesol | 300 eV | 80 | one point |  | −481.09529 | 6.189 6.270 7.837 7.948; 6.111 6.203 6.324 7.846 |
| VASP | supercell | pbesol | 300 eV | 80 | one point |  | −481.09611 | 6.187 6.271 7.836 7.946; 6.110 6.201 6.326 7.845 |
| VASP | supercell | r2scan+rvv10 | 420 eV | 80 | one point |  | −2110.67772 | 5.747 5.874 7.840 7.954 |
| VASP | supercell | r2scan+rvv10 | 420 eV | 80 | one point | -1 | −2104.22998 | 5.730 5.942 7.818 7.905 |
| VASP | supercell | r2scan+rvv10 | 420 eV | 80 | one point | +1 | −2116.07604 | 5.651 5.681 5.917 7.798 |
| VASP | supercell | r2scan+rvv10 | 420 eV | 80 | one point |  | −2110.18550 | 5.695 5.879 7.807 7.902; 5.694 5.716 5.974 7.816 |
| VASP | supercell distorted for a carrier | pbesol | 300 eV | 80 | one point | -1 | −474.59296 | 6.266 6.524 7.846 7.948 |
| VASP | supercell distorted for a carrier | pbesol | 300 eV | 80 | one point | -1 | −474.47654 | 6.412 6.634 7.852 7.946 |
| VASP | supercell distorted for a carrier | pbesol | 300 eV | 80 | one point | -1 | −474.48561 | 6.271 6.587 7.855 7.944 |
| VASP | supercell distorted for a carrier | r2scan+rvv10 | 420 eV | 80 | one point | -1 | −2103.89479 | 6.050 6.252 7.827 7.891 |
| VASP | supercell distorted for a carrier | r2scan+rvv10 | 420 eV | 80 | one point | -1 | −2103.94109 | 5.893 6.167 7.825 7.894 |
| VASP | supercell | pbesol | 300 eV | 80 | one point | -1 | −474.76936 | 6.217 6.326 7.848 7.951 |
| VASP | supercell | pbesol | 300 eV | 80 | one point | -1 | −474.76970 | 6.217 6.327 7.847 7.951 |
| VASP | supercell | hse06 | 420 eV | 80 | one point | +1 | −573.46876 | 4.975 5.091 5.633 8.114 |
| VASP | supercell | hse06 | 420 eV | 80 | one point |  | −567.33554 | 5.001 5.344 8.156 8.247 |
| VASP | supercell | hse06 | 420 eV | 80 | one point |  | −567.93995 | 5.021 5.340 8.120 8.193; 5.013 5.150 5.716 8.130 |
| VASP | supercell | hse06 | 420 eV | 80 | one point | -1 | −562.32627 | 5.090 5.410 8.124 8.193 |
| VASP | supercell | hse06 | 420 eV | 80 | one point |  | −567.81219 | 5.064 5.361 8.128 8.193; 5.075 5.364 5.959 8.147 |
